# A search for the first reaction for S3: Sr5Ge2Cl2

Its self-consistent runs, the preliminary ones and those for corrections included. Energies and band edges depend on the cutoff and k-points, and different programs and functionals share no zero
| Program | Functional | Cutoff (eV) | Cell | Å³/atom | k-points | Energy (eV) | Pressure (GPa) | Largest force (eV/Å) |
| --- | --- | --- | --- | --- | --- | --- | --- | --- |
| VASP | r2scan+rvv10 (spin) | 500 | Sr1Cl2 | 28.430 | 8 | −39.74294 |  | 0.0000 |
| VASP | r2scan+rvv10 | 600 | Sr1Cl2 | 27.998 | 8 | −39.74831 | −0.010 | 0.0000 |
| VASP | r2scan+rvv10 | 600 | Sr1Cl2 | 27.998 | 16 | −39.74834 | 0.054 | 0.0000 |
| VASP | r2scan+rvv10 (spin) | 500 | Sr8Ge4 | 33.486 | 6 | −218.10864 |  | 0.0395 |
| VASP | r2scan+rvv10 | 600 | Sr8Ge4 | 33.112 | 6 | −218.11987 | −0.012 | 0.0045 |
| VASP | r2scan+rvv10 | 600 | Sr8Ge4 | 33.112 | 18 | −218.18516 | 0.043 | 0.0108 |
| VASP | r2scan+rvv10 (spin) | 500 | Sr4Cl8 | 25.865 | 9 | −159.07157 |  | 0.0276 |
| VASP | r2scan+rvv10 | 600 | Sr4Cl8 | 25.288 | 6 | −159.10204 | 0.018 | 0.0057 |
| VASP | r2scan+rvv10 | 600 | Sr4Cl8 | 25.288 | 20 | −159.10289 | 0.094 | 0.0059 |
| VASP | r2scan+rvv10 (spin) | 500 | Sr6S5 | 30.081 | 9 | −180.87516 |  | 0.0209 |
| VASP | r2scan+rvv10 | 600 | Sr6S5 | 29.723 | 9 | −180.88206 | 0.002 | 0.0017 |
| VASP | r2scan+rvv10 | 600 | Sr6S5 | 29.723 | 24 | −180.88521 | 0.027 | 0.0028 |
| VASP | r2scan+rvv10 (spin) | 500 | Sr8S12 | 28.434 | 6 | −287.11044 |  | 0.0597 |
| VASP | r2scan+rvv10 | 600 | Sr8S12 | 27.331 | 4 | −287.18959 | 0.056 | 0.0210 |
| VASP | r2scan+rvv10 | 600 | Sr8S12 | 27.331 | 15 | −287.17137 | 0.105 | 0.0207 |
| VASP | r2scan+rvv10 (spin) | 500 | Sr1S1 | 27.654 | 10 | −32.35465 |  | 0.0000 |
| VASP | r2scan+rvv10 | 600 | Sr1S1 | 27.255 | 8 | −32.35205 | −0.009 | 0.0000 |
| VASP | r2scan+rvv10 | 600 | Sr1S1 | 27.255 | 20 | −32.35775 | −0.011 | 0.0000 |
| VASP | r2scan+rvv10 (spin) | 500 | Sr2S2 | 33.427 | 8 | −63.97964 |  | 0.0000 |
| VASP | r2scan+rvv10 | 600 | Sr2S2 | 33.113 | 6 | −63.98183 | −0.010 | 0.0000 |
| VASP | r2scan+rvv10 | 600 | Sr2S2 | 33.113 | 21 | −63.98456 | 0.029 | 0.0000 |
| VASP | r2scan+rvv10 (spin) | 500 | Sr1S1 | 24.140 | 10 | −31.78464 |  | 0.0000 |
| VASP | r2scan+rvv10 | 600 | Sr1S1 | 24.011 | 8 | −31.78966 | −0.007 | 0.0000 |
| VASP | r2scan+rvv10 | 600 | Sr1S1 | 24.011 | 28 | −31.79269 | 0.014 | 0.0000 |
| VASP | r2scan+rvv10 (spin) | 500 | Sr2Ge2 | 28.813 | 16 | −68.96203 |  | 0.1327 |
| VASP | r2scan+rvv10 | 600 | Sr2Ge2 | 28.523 | 18 | −68.97629 | 0.003 | 0.0074 |
| VASP | r2scan+rvv10 | 600 | Sr2Ge2 | 28.523 | 180 | −68.96273 | −0.113 | 0.0827 |
| VASP | r2scan+rvv10 (spin) | 500 | Sr6S5Cl1 | 27.636 | 9 | −191.14353 |  | 0.0382 |
| VASP | r2scan+rvv10 | 600 | Sr6S5Cl1 | 26.890 | 10 | −191.28754 | 0.019 | 0.0069 |
| VASP | r2scan+rvv10 | 600 | Sr6S5Cl1 | 26.890 | 52 | −191.26894 | 0.091 | 0.0062 |
